# A search for the whole electrode reaction for S1: Rb3Sb5Br28

Its self-consistent runs, the preliminary ones and those for corrections included. Energies and band edges depend on the cutoff and k-points, and different programs and functionals share no zero
| Program | Functional | Cutoff (eV) | Cell | Å³/atom | k-points | Energy (eV) | Pressure (GPa) | Largest force (eV/Å) |
| --- | --- | --- | --- | --- | --- | --- | --- | --- |
| VASP | r2scan+rvv10 (spin) | 500 | Sb4Br12 | 37.104 | 6 | −268.57984 |  | 0.0570 |
| VASP | r2scan+rvv10 | 600 | Sb4Br12 | 33.514 | 5 | −268.77924 | −0.033 | 0.0078 |
| VASP | r2scan+rvv10 | 600 | Sb4Br12 | 33.514 | 16 | −268.77984 | −0.038 | 0.0071 |
| VASP | r2scan+rvv10 (spin) | 500 | Rb2Sb2Br12 | 34.210 | 6 | −253.59374 |  | 0.0715 |
| VASP | r2scan+rvv10 | 600 | Rb2Sb2Br12 | 32.307 | 4 | −253.67379 | 0.034 | 0.0053 |
| VASP | r2scan+rvv10 | 600 | Rb2Sb2Br12 | 32.307 | 18 | −253.68259 | 0.050 | 0.0086 |
| VASP | r2scan+rvv10 (spin) | 500 | Li1Br1 | 20.878 | 10 | −20.60768 |  | 0.0000 |
| VASP | r2scan+rvv10 | 600 | Li1Br1 | 20.242 | 8 | −20.60864 | 0.021 | 0.0000 |
| VASP | r2scan+rvv10 | 600 | Li1Br1 | 20.242 | 29 | −20.61835 | −0.082 | 0.0000 |
| VASP | r2scan+rvv10 (spin) | 500 | Li6Sb2 | 19.622 | 8 | −80.78822 |  | 0.0083 |
| VASP | r2scan+rvv10 | 600 | Li6Sb2 | 19.626 | 8 | −80.82006 | −0.002 | 0.0026 |
| VASP | r2scan+rvv10 | 600 | Li6Sb2 | 19.626 | 24 | −80.86801 | −0.195 | 0.0036 |
| VASP | r2scan+rvv10 (spin) | 500 | Rb8Li4Br12 | 34.324 | 5 | −345.75186 |  | 0.0287 |
| VASP | r2scan+rvv10 | 600 | Rb8Li4Br12 | 33.124 | 4 | −345.83876 | −0.027 | 0.0181 |
| VASP | r2scan+rvv10 | 600 | Rb8Li4Br12 | 33.124 | 12 | −345.84165 | −0.021 | 0.0136 |
